# A set of vacancies for S99: Fr3Pd5

Its self-consistent runs, the preliminary ones and those for corrections included. Energies and band edges depend on the cutoff and k-points, and different programs and functionals share no zero
| Program | Functional | Cutoff (eV) | Cell | Å³/atom | k-points | Energy (eV) | Pressure (GPa) | Largest force (eV/Å) |
| --- | --- | --- | --- | --- | --- | --- | --- | --- |
| Our DFT code | r2scan+rvv10 | 500 | Fr6Pd10 | 34.414 | 8 | −158165.13211 | −0.066 | 0.0517 |
| Our DFT code | r2scan+rvv10 | 500 | Fr6Pd10 | 34.021 | 24 | −158165.18521 | 0.003 | 0.0043 |
| Our DFT code | r2scan+rvv10 | 500 | Fr6Pd10 | 34.021 | 50 | −158165.16929 | 0.024 | 0.0125 |
| Our DFT code | r2scan+rvv10 | 500 | Fr17Pd30 | 34.745 | 6 | −459773.32825 | −0.170 | 0.0053 |
| Our DFT code | r2scan+rvv10 (spin) | 500 | Fr17Pd30 | 34.745 | 6 | −459773.32825 | −0.170 | 0.0053 |
| Our DFT code | r2scan+rvv10 | 500 | Fr17Pd30 | 34.745 | 6 | −459773.25831 | −0.043 | 0.0056 |
| Our DFT code | r2scan+rvv10 (spin) | 500 | Fr17Pd30 | 34.745 | 6 | −459773.25831 | −0.043 | 0.0056 |
| Our DFT code | r2scan+rvv10 | 500 | Fr17Pd30 | 34.745 | 6 | −459773.37552 | −0.185 | 0.0050 |
| Our DFT code | r2scan+rvv10 (spin) | 500 | Fr17Pd30 | 34.745 | 6 | −459773.37552 | −0.185 | 0.0051 |
| Our DFT code | r2scan+rvv10 (spin) | 500 | Fr17Pd30 | 34.745 | 6 | −459773.37552 | −0.185 | 0.0050 |
| Our DFT code | r2scan+rvv10 | 500 | Fr6Pd10 | 34.021 | 95 | −158165.17133 | 0.044 | 0.0196 |
| Our DFT code | r2scan+rvv10 | 500 | Fr6Pd10 | 34.021 | 32 | −158165.12740 |  |  |
| Our DFT code | r2scan+rvv10 | 500 | Fr6Pd10 | 34.021 | 14 | −158165.16587 | 0.015 | 0.0667 |
| Our DFT code | r2scan+rvv10 | 500 | Fr17Pd30 | 34.745 | 38 | −459773.34961 | −0.177 | 0.0830 |
| Our DFT code | r2scan+rvv10 | 500 | Fr17Pd30 | 34.745 | 38 | −459773.30942 | −0.159 | 0.0816 |
| Our DFT code | r2scan+rvv10 | 500 | Fr17Pd30 | 34.745 | 38 | −459773.21744 | −0.023 | 0.0711 |
| Our DFT code | r2scan+rvv10 | 500 | Fr18Pd30 | 34.021 | 6 | −474495.50418 | 0.035 | 0.0049 |
| Our DFT code | r2scan+rvv10 | 500 | Fr18Pd30 | 34.021 | 38 | −474495.50632 | 0.063 | 0.0623 |
| Our DFT code | r2scan+rvv10 | 500 | Fr18Pd29 | 34.745 | 6 | −467510.64458 | −0.096 | 0.0067 |
| Our DFT code | r2scan+rvv10 (spin) | 500 | Fr18Pd29 | 34.745 | 6 | −467510.64458 | −0.096 | 0.0067 |
| Our DFT code | r2scan+rvv10 | 500 | Fr18Pd29 | 34.745 | 6 | −467510.39740 | −0.230 | 0.0056 |
| Our DFT code | r2scan+rvv10 (spin) | 500 | Fr18Pd29 | 34.745 | 6 | −467510.39740 | −0.230 | 0.0056 |
| Our DFT code | r2scan+rvv10 | 500 | Fr18Pd29 | 34.745 | 6 | −467510.06531 | −0.145 | 0.0103 |
| Our DFT code | r2scan+rvv10 (spin) | 500 | Fr18Pd29 | 34.745 | 6 | −467510.06531 | −0.145 | 0.0103 |
| Our DFT code | r2scan+rvv10 | 500 | Fr18Pd29 | 34.745 | 6 | −467510.70721 | −0.007 | 0.0073 |
| Our DFT code | r2scan+rvv10 (spin) | 500 | Fr18Pd29 | 34.745 | 6 | −467510.70721 | −0.007 | 0.0072 |
| Our DFT code | r2scan+rvv10 | 500 | Fr18Pd29 | 34.745 | 6 | −467510.59230 | −0.038 | 0.0114 |
| Our DFT code | r2scan+rvv10 (spin) | 500 | Fr18Pd29 | 34.745 | 6 | −467510.59230 | −0.038 | 0.0116 |
| Our DFT code | r2scan+rvv10 | 500 | Fr18Pd29 | 34.745 | 38 | −467510.65205 | 0.014 | 0.0659 |
| Our DFT code | r2scan+rvv10 | 500 | Fr18Pd29 | 34.745 | 38 | −467510.55340 | −0.066 | 0.0738 |
| Our DFT code | r2scan+rvv10 | 500 | Fr18Pd29 | 34.745 | 38 | −467510.55680 | −0.014 | 0.0836 |
| Our DFT code | r2scan+rvv10 | 500 | Fr18Pd30 | 34.021 | 6 | −474495.50435 | 0.044 | 0.0034 |
| Our DFT code | r2scan+rvv10 | 500 | Fr18Pd30 | 34.021 | 38 | −474495.50574 | 0.073 | 0.0621 |
